# A search under pressure: Hf8GaMo4

DFT here is VASP in r²SCAN+rVV10.

S12 at 20 GPa, as DFT relaxed it:
C2/m; a 16.405, b 3.227, c 16.665, α 90.0, β 90.2, γ 90.0
Hf 4i 0.723 0.500 0.565
Hf 4i 0.908 0.500 0.518
Hf 4i 0.737 0.000 0.262
Hf 4i 0.633 0.500 0.161
Hf 4i 0.824 0.500 0.137
Hf 4i 0.554 0.000 0.287
Hf 4i 0.871 0.500 0.320
Hf 4i 0.593 0.500 0.984
Ga 4i 0.981 0.000 0.401
Mo 4i 0.512 0.000 0.102
Mo 4i 0.661 0.500 0.370
Mo 4i 0.944 0.000 0.205
Mo 4i 0.716 0.000 0.050
Hf has 12 to 14 neighbours at 2.72–3.34 Å; Ga has 9 neighbours at 2.76–3.00 Å; Mo has 8 or 10 neighbours at 2.58–3.20 Å.

VASP's OSZICAR for S12 at 20 GPa, and the stress from its OUTCAR, to which the script adds a correction for the finite basis (the Pulay stress):
DAV:  18    -0.999785094145E+03    0.47786E+01   -0.37854E+01 30120   0.145E+01    0.698E+01
DAV:  19    -0.998480885511E+03    0.13042E+01   -0.96788E+00 27135   0.749E+00    0.666E+01
DAV:  20    -0.996918833597E+03    0.15621E+01   -0.25472E+00 28620   0.423E+00    0.584E+01
DAV:  21    -0.999187382018E+03   -0.22685E+01   -0.74550E+00 28455   0.776E+00    0.580E+01
DAV:  22    -0.996924741303E+03    0.22626E+01   -0.17576E+00 29865   0.411E+00    0.423E+01
DAV:  23    -0.997585921385E+03   -0.66118E+00   -0.98693E-01 29415   0.317E+00    0.404E+01
DAV:  24    -0.996729187471E+03    0.85673E+00   -0.23398E-01 29505   0.131E+00    0.367E+01
DAV:  25    -0.997669128669E+03   -0.93994E+00   -0.31537E-01 27960   0.136E+00    0.371E+01
DAV:  26    -0.996480143616E+03    0.11890E+01   -0.25238E-01 28185   0.110E+00    0.325E+01
DAV:  27    -0.995657357065E+03    0.82279E+00   -0.83596E+00 31005   0.592E+00    0.202E+01
DAV:  28    -0.995877241220E+03   -0.21988E+00   -0.69484E-01 25770   0.213E+00    0.219E+01
DAV:  29    -0.995896054725E+03   -0.18814E-01   -0.11390E-01 28770   0.869E-01    0.232E+01
DAV:  30    -0.995902408919E+03   -0.63542E-02   -0.15368E-02 33960   0.268E-01    0.233E+01
DAV:  31    -0.995967517435E+03   -0.65109E-01   -0.10833E-01 32430   0.820E-01    0.245E+01
DAV:  32    -0.995942845844E+03    0.24672E-01   -0.20789E-02 27450   0.398E-01    0.242E+01
DAV:  33    -0.995971236063E+03   -0.28390E-01   -0.21974E-01 31875   0.122E+00    0.231E+01
DAV:  34    -0.995812213121E+03    0.15902E+00   -0.37601E-01 30090   0.223E+00    0.218E+01
DAV:  35    -0.995795903739E+03    0.16309E-01   -0.13258E-01 26460   0.101E+00    0.230E+01
DAV:  36    -0.995829603905E+03   -0.33700E-01   -0.70107E-02 32475   0.753E-01    0.239E+01
DAV:  37    -0.995838315576E+03   -0.87117E-02   -0.13386E-02 26205   0.293E-01    0.241E+01
DAV:  38    -0.995827795245E+03    0.10520E-01   -0.74208E-03 30345   0.320E-01    0.240E+01
DAV:  39    -0.995851136829E+03   -0.23342E-01   -0.76767E-02 30240   0.813E-01    0.256E+01
DAV:  40    -0.995773387210E+03    0.77750E-01   -0.90433E-02 26955   0.952E-01    0.298E+01
DAV:  41    -0.995794790657E+03   -0.21403E-01   -0.40166E-02 27030   0.524E-01    0.318E+01
DAV:  42    -0.995816775415E+03   -0.21985E-01   -0.98075E-03 31050   0.335E-01    0.321E+01
DAV:  43    -0.995819863033E+03   -0.30876E-02   -0.19127E-03 27570   0.122E-01    0.322E+01
DAV:  44    -0.995816365144E+03    0.34979E-02   -0.48394E-04 29565   0.876E-02    0.326E+01
DAV:  45    -0.995801030358E+03    0.15335E-01   -0.30628E-02 28275   0.540E-01    0.367E+01
DAV:  46    -0.995826744428E+03   -0.25714E-01   -0.19805E-02 29070   0.400E-01    0.373E+01
DAV:  47    -0.995850984863E+03   -0.24240E-01   -0.38187E-01 30345   0.198E+00    0.435E+01
DAV:  48    -0.995831839392E+03    0.19145E-01   -0.30821E-02 27195   0.507E-01    0.426E+01
DAV:  49    -0.995820713625E+03    0.11126E-01   -0.87454E-03 32040   0.207E-01    0.420E+01
DAV:  50    -0.995820304326E+03    0.40930E-03   -0.56226E-04 30240   0.583E-02    0.419E+01
DAV:  51    -0.995810724389E+03    0.95799E-02   -0.98346E-04 28650   0.865E-02    0.417E+01
DAV:  52    -0.995794893829E+03    0.15831E-01   -0.16296E-01 29460   0.102E+00    0.372E+01
DAV:  53    -0.995630362701E+03    0.16453E+00   -0.14936E-01 29085   0.150E+00    0.326E+01
DAV:  54    -0.995602846561E+03    0.27516E-01   -0.44539E-02 30480   0.635E-01    0.309E+01
DAV:  55    -0.995580384374E+03    0.22462E-01   -0.14452E-02 29610   0.410E-01    0.287E+01
DAV:  56    -0.995580467297E+03   -0.82924E-04   -0.10319E-03 31215   0.111E-01    0.280E+01
DAV:  57    -0.995530006428E+03    0.50461E-01   -0.30942E-01 27660   0.206E+00    0.126E+01
DAV:  58    -0.995528875908E+03    0.11305E-02   -0.34963E-02 29970   0.574E-01    0.145E+01
DAV:  59    -0.995527355015E+03    0.15209E-02   -0.80473E-03 29460   0.317E-01    0.126E+01
DAV:  60    -0.995539261449E+03   -0.11906E-01   -0.65203E-02 29265   0.873E-01    0.730E+00
DAV:  61    -0.995548911796E+03   -0.96503E-02   -0.26434E-02 29880   0.456E-01    0.489E+00
DAV:  62    -0.995536622940E+03    0.12289E-01   -0.56805E-03 32820   0.251E-01    0.416E+00
DAV:  63    -0.995531898829E+03    0.47241E-02   -0.48601E-03 31485   0.175E-01    0.376E+00
DAV:  64    -0.995525909420E+03    0.59894E-02   -0.26042E-03 29445   0.154E-01    0.339E+00
DAV:  65    -0.995521466321E+03    0.44431E-02   -0.18400E-03 30675   0.133E-01    0.323E+00
DAV:  66    -0.995515096978E+03    0.63693E-02   -0.39974E-03 29295   0.206E-01    0.293E+00
DAV:  67    -0.995509105308E+03    0.59917E-02   -0.76243E-03 28815   0.280E-01    0.251E+00
DAV:  68    -0.995505755885E+03    0.33494E-02   -0.99162E-03 30405   0.331E-01    0.211E+00
DAV:  69    -0.995505639861E+03    0.11602E-03   -0.29208E-03 29730   0.181E-01    0.118E+00
DAV:  70    -0.995505950783E+03   -0.31092E-03   -0.15735E-03 30405   0.116E-01    0.613E-01
DAV:  71    -0.995505898041E+03    0.52742E-04   -0.32754E-04 29475   0.480E-02    0.678E-01
DAV:  72    -0.995505561031E+03    0.33701E-03   -0.20680E-03 30120   0.160E-01    0.373E-01
DAV:  73    -0.995505570805E+03   -0.97737E-05   -0.14273E-04 23535   0.352E-02    0.345E-01
DAV:  74    -0.995505582374E+03   -0.11569E-04   -0.22589E-05 19560   0.165E-02    0.359E-01
DAV:  75    -0.995505573655E+03    0.87186E-05   -0.20636E-05 18165   0.156E-02    0.304E-01
DAV:  76    -0.995505573705E+03   -0.49731E-07   -0.37019E-06 12360   0.108E-02
   1 F= -.99550557E+03 E0= -.99545128E+03  d E =-.108591E+00
  in kB     196.81143   196.95989   197.02088     0.00000     0.00000     0.03752
  external pressure =      196.93 kB  Pullay stress =        0.00 kB

S26 at 20 GPa, as DFT relaxed it:
C2/m; a 16.648, b 3.250, c 16.295, α 90.0, β 90.5, γ 90.0
Hf 4i 0.683 0.000 0.975
Hf 4i 0.922 0.000 0.128
Hf 4i 0.968 0.000 0.308
Hf 4i 0.780 0.000 0.348
Hf 2b 0.000 0.500 0.000
Hf 4i 0.649 0.500 0.279
Hf 4i 0.734 0.000 0.158
Hf 4i 0.684 0.500 0.464
Hf 2c 0.000 0.000 0.500
Ga 4i 0.893 0.500 0.421
Mo 4i 0.576 0.000 0.390
Mo 4i 0.848 0.500 0.236
Mo 4i 0.610 0.500 0.088
Mo 4i 0.544 0.000 0.189
Hf has 12 to 14 neighbours at 2.68–3.25 Å; Ga has 8 neighbours at 2.73–2.80 Å; Mo has 8 or 10 neighbours at 2.57–3.22 Å.

VASP's OSZICAR for S26 at 20 GPa, and the stress from its OUTCAR, to which the script adds a correction for the finite basis (the Pulay stress):
DAV:  38    -0.100048420561E+04    0.17467E+01   -0.16869E+00 26235   0.364E+00    0.155E+02
DAV:  39    -0.998624584352E+03    0.18596E+01   -0.71335E-01 27450   0.247E+00    0.158E+02
DAV:  40    -0.997534442182E+03    0.10901E+01   -0.15770E+00 25395   0.367E+00    0.163E+02
DAV:  41    -0.997147532005E+03    0.38691E+00   -0.69006E-01 26265   0.249E+00    0.158E+02
DAV:  42    -0.997336479137E+03   -0.18895E+00   -0.32024E-01 26130   0.179E+00    0.165E+02
DAV:  43    -0.997288893940E+03    0.47585E-01   -0.69213E-02 26700   0.770E-01    0.165E+02
DAV:  44    -0.997234499656E+03    0.54394E-01   -0.13330E-02 26820   0.335E-01    0.172E+02
DAV:  45    -0.996940960705E+03    0.29354E+00   -0.80344E-02 25740   0.831E-01    0.160E+02
DAV:  46    -0.996940224437E+03    0.73627E-03   -0.14043E-01 26160   0.111E+00    0.155E+02
DAV:  47    -0.995554688794E+03    0.13855E+01   -0.43154E+00 28965   0.520E+00    0.933E+01
DAV:  48    -0.995633449698E+03   -0.78761E-01   -0.59195E-01 25605   0.203E+00    0.854E+01
DAV:  49    -0.995712022133E+03   -0.78572E-01   -0.13881E-01 26520   0.128E+00    0.752E+01
DAV:  50    -0.995615562580E+03    0.96460E-01   -0.49268E-01 26745   0.269E+00    0.526E+01
DAV:  51    -0.995636069236E+03   -0.20507E-01   -0.66214E-02 26085   0.903E-01    0.543E+01
DAV:  52    -0.995690567364E+03   -0.54498E-01   -0.41719E-01 25770   0.245E+00    0.474E+01
DAV:  53    -0.995680116418E+03    0.10451E-01   -0.33619E-02 25140   0.608E-01    0.477E+01
DAV:  54    -0.995634745105E+03    0.45371E-01   -0.16205E-02 28005   0.448E-01    0.466E+01
DAV:  55    -0.995554816863E+03    0.79928E-01   -0.68996E-02 27420   0.884E-01    0.476E+01
DAV:  56    -0.995530906324E+03    0.23911E-01   -0.29175E-02 28050   0.587E-01    0.521E+01
DAV:  57    -0.995846736792E+03   -0.31583E+00   -0.14082E+00 26955   0.452E+00    0.123E+02
DAV:  58    -0.995675087862E+03    0.17165E+00   -0.49354E-01 26700   0.239E+00    0.139E+02
DAV:  59    -0.995642084549E+03    0.33003E-01   -0.86391E-02 24495   0.108E+00    0.122E+02
DAV:  60    -0.995569820315E+03    0.72264E-01   -0.35756E-01 26595   0.226E+00    0.820E+01
DAV:  61    -0.995635792829E+03   -0.65973E-01   -0.68225E-02 24480   0.849E-01    0.765E+01
DAV:  62    -0.995782789997E+03   -0.14700E+00   -0.19793E-01 26310   0.131E+00    0.876E+01
DAV:  63    -0.995762953100E+03    0.19837E-01   -0.89718E-02 26505   0.136E+00    0.729E+01
DAV:  64    -0.995778830587E+03   -0.15877E-01   -0.10704E-02 24870   0.276E-01    0.716E+01
DAV:  65    -0.995786185549E+03   -0.73550E-02   -0.19701E-03 25695   0.162E-01    0.706E+01
DAV:  66    -0.995747288469E+03    0.38897E-01   -0.16834E-02 25365   0.421E-01    0.680E+01
DAV:  67    -0.995868797756E+03   -0.12151E+00   -0.41921E-01 27225   0.219E+00    0.555E+01
DAV:  68    -0.995747697407E+03    0.12110E+00   -0.16094E-01 26010   0.132E+00    0.559E+01
DAV:  69    -0.995712150888E+03    0.35547E-01   -0.46328E-02 26535   0.717E-01    0.574E+01
DAV:  70    -0.995654206757E+03    0.57944E-01   -0.48512E-02 26730   0.715E-01    0.646E+01
DAV:  71    -0.995675787449E+03   -0.21581E-01   -0.41778E-02 25470   0.702E-01    0.745E+01
DAV:  72    -0.995652151029E+03    0.23636E-01   -0.54766E-01 24030   0.275E+00    0.527E+01
DAV:  73    -0.995648483416E+03    0.36676E-02   -0.42923E-02 28080   0.710E-01    0.558E+01
DAV:  74    -0.995639041311E+03    0.94421E-02   -0.60197E-03 26250   0.286E-01    0.542E+01
DAV:  75    -0.995604675881E+03    0.34365E-01   -0.13937E-02 26445   0.419E-01    0.545E+01
DAV:  76    -0.995611727226E+03   -0.70513E-02   -0.85790E-03 25920   0.317E-01    0.545E+01
DAV:  77    -0.995645597259E+03   -0.33870E-01   -0.23347E-01 25770   0.153E+00    0.756E+01
DAV:  78    -0.995647401760E+03   -0.18045E-02   -0.40769E-02 24720   0.711E-01    0.780E+01
DAV:  79    -0.995591594553E+03    0.55807E-01   -0.16107E-02 25740   0.482E-01    0.735E+01
DAV:  80    -0.995525302289E+03    0.66292E-01   -0.63914E-02 25740   0.849E-01    0.626E+01
DAV:  81    -0.995513704049E+03    0.11598E-01   -0.40717E-02 28170   0.788E-01    0.669E+01
DAV:  82    -0.995338900112E+03    0.17480E+00   -0.35295E-01 24960   0.208E+00    0.478E+01
DAV:  83    -0.995296964012E+03    0.41936E-01   -0.13233E-01 27315   0.139E+00    0.353E+01
DAV:  84    -0.995286817551E+03    0.10146E-01   -0.28621E-02 26805   0.616E-01    0.253E+01
DAV:  85    -0.995274605904E+03    0.12212E-01   -0.23023E-02 22035   0.461E-01    0.209E+01
DAV:  86    -0.995272330979E+03    0.22749E-02   -0.10046E-02 26775   0.381E-01    0.123E+01
DAV:  87    -0.995271698006E+03    0.63297E-03   -0.43852E-03 25515   0.201E-01    0.716E+00
DAV:  88    -0.995271750130E+03   -0.52124E-04   -0.14285E-03 26865   0.124E-01    0.601E+00
DAV:  89    -0.995271381421E+03    0.36871E-03   -0.77155E-04 25080   0.113E-01    0.392E+00
DAV:  90    -0.995271325860E+03    0.55561E-04   -0.18444E-04 26265   0.458E-02    0.277E+00
DAV:  91    -0.995271277007E+03    0.48853E-04   -0.89653E-05 25890   0.348E-02    0.231E+00
DAV:  92    -0.995271231508E+03    0.45499E-04   -0.12125E-04 24480   0.392E-02    0.225E+00
DAV:  93    -0.995271154332E+03    0.77176E-04   -0.11766E-04 25290   0.413E-02    0.156E+00
DAV:  94    -0.995271107786E+03    0.46546E-04   -0.18118E-04 25845   0.533E-02    0.716E-01
DAV:  95    -0.995271097645E+03    0.10142E-04   -0.60626E-05 23610   0.293E-02    0.165E-01
DAV:  96    -0.995271100590E+03   -0.29456E-05   -0.62603E-06 12285   0.125E-02
   1 F= -.99527110E+03 E0= -.99521155E+03  d E =-.119097E+00
  in kB     196.69865   196.29361   196.77856     0.00000     0.00000    -0.04749
  external pressure =      196.59 kB  Pullay stress =        0.00 kB

S29 at 20 GPa, as DFT relaxed it:
P1; a 7.075, b 9.617, c 10.187, α 83.6, β 89.8, γ 73.5
Hf 0.311 0.818 0.779
Hf 0.528 0.045 0.853
Hf 0.421 0.600 0.591
Hf 0.385 0.894 0.461
Hf 0.797 0.629 0.483
Hf 0.941 0.777 0.871
Hf 0.917 0.073 0.742
Hf 0.014 0.850 0.565
Hf 0.982 0.153 0.442
Hf 0.201 0.365 0.510
Hf 0.078 0.929 0.265
Hf 0.055 0.220 0.133
Hf 0.462 0.963 0.154
Hf 0.604 0.116 0.538
Hf 0.587 0.403 0.406
Hf 0.676 0.182 0.228
Hf 0.636 0.489 0.107
Hf 0.860 0.712 0.186
Hf 0.739 0.267 0.927
Hf 0.724 0.557 0.796
Hf 0.129 0.292 0.821
Hf 0.273 0.445 0.210
Hf 0.251 0.739 0.074
Hf 0.345 0.519 0.893
Ga 0.079 0.567 0.684
Ga 0.654 0.840 0.668
Ga 0.994 0.500 0.009
Mo 0.164 0.652 0.386
Mo 0.261 0.088 0.645
Mo 0.155 0.015 0.957
Mo 0.737 0.909 0.366
Mo 0.834 0.987 0.046
Mo 0.922 0.430 0.303
Mo 0.331 0.167 0.334
Mo 0.829 0.352 0.623
Mo 0.395 0.249 0.026
Mo 0.498 0.325 0.713
Mo 0.595 0.758 0.973
Mo 0.489 0.681 0.294
Hf has 13 or 14 neighbours at 2.65–3.32 Å; Ga has 8 neighbours at 2.69–2.90 Å; Mo has 8 to 11 neighbours at 2.52–3.29 Å.

VASP's OSZICAR for S29 at 20 GPa, and the stress from its OUTCAR, to which the script adds a correction for the finite basis (the Pulay stress):
       N       E                     dE             d eps       ncg     rms          rms(c)
DAV:   1     0.764695348798E+04    0.76470E+04   -0.30465E+05 25200   0.210E+03
DAV:   2    -0.351797209409E+03   -0.79988E+04   -0.77192E+04 34710   0.901E+02
DAV:   3    -0.158957359240E+04   -0.12378E+04   -0.11882E+04 38055   0.345E+02
DAV:   4    -0.169353165229E+04   -0.10396E+03   -0.96665E+02 41445   0.999E+01
DAV:   5    -0.170204858646E+04   -0.85169E+01   -0.80038E+01 40005   0.230E+01
DAV:   6    -0.170330549328E+04   -0.12569E+01   -0.12191E+01 43770   0.620E+00    0.499E+02
DAV:   7    -0.149768132782E+04    0.20562E+03   -0.17847E+01 35280   0.195E+01    0.508E+02
DAV:   8    -0.159723983548E+04   -0.99559E+02   -0.26329E+02 41475   0.473E+01    0.960E+02
DAV:   9    -0.149528325307E+04    0.10196E+03   -0.68751E+02 41490   0.108E+02    0.425E+01
DAV:  10    -0.149249757753E+04    0.27857E+01   -0.87055E+01 34965   0.251E+01    0.177E+02
DAV:  11    -0.149424910456E+04   -0.17515E+01   -0.76147E+00 36255   0.685E+00    0.110E+02
DAV:  12    -0.149360739060E+04    0.64171E+00   -0.26079E+00 42855   0.325E+00    0.110E+02
DAV:  13    -0.149402029804E+04   -0.41291E+00   -0.55255E-01 34740   0.186E+00    0.771E+01
DAV:  14    -0.149353165654E+04    0.48864E+00   -0.78665E-01 41625   0.211E+00    0.791E+01
DAV:  15    -0.149374219653E+04   -0.21054E+00   -0.20596E-01 37920   0.123E+00    0.441E+01
DAV:  16    -0.149329620933E+04    0.44599E+00   -0.55370E-01 34065   0.222E+00    0.327E+01
DAV:  17    -0.149312074976E+04    0.17546E+00   -0.63916E-01 35550   0.235E+00    0.422E+00
DAV:  18    -0.149307788812E+04    0.42862E-01   -0.88368E-02 39165   0.968E-01    0.650E+00
DAV:  19    -0.149307893420E+04   -0.10461E-02   -0.15842E-02 39360   0.346E-01    0.197E+00
DAV:  20    -0.149307556865E+04    0.33656E-02   -0.34700E-03 36705   0.186E-01    0.148E+00
DAV:  21    -0.149306947286E+04    0.60958E-02   -0.10571E-02 41535   0.292E-01    0.130E+00
DAV:  22    -0.149306724078E+04    0.22321E-02   -0.10027E-02 41400   0.271E-01    0.241E+00
DAV:  23    -0.149306785856E+04   -0.61778E-03   -0.12681E-03 39090   0.110E-01    0.162E+00
DAV:  24    -0.149306707807E+04    0.78049E-03   -0.22015E-03 41340   0.129E-01    0.170E+00
DAV:  25    -0.149306711463E+04   -0.36560E-04   -0.82485E-04 36390   0.869E-02    0.134E+00
DAV:  26    -0.149306719837E+04   -0.83742E-04   -0.53596E-04 37980   0.733E-02    0.316E-01
DAV:  27    -0.149306719914E+04   -0.76675E-06   -0.11502E-04 30135   0.273E-02
   1 F= -.14930672E+04 E0= -.14929941E+04  d E =-.146137E+00
  in kB     197.58157   197.16140   197.73094     0.14913    -0.01397    -0.06076
  external pressure =      197.49 kB  Pullay stress =        0.00 kB

Hf2Ga at 20 GPa, as DFT relaxed it:
I4/mcm; a 6.359, b 6.359, c 5.078, α 90.0, β 90.0, γ 90.0
Hf 8h 0.153 0.347 0.000
Ga 4a 0.000 0.000 0.750
Hf has 15 neighbours at 2.73–3.41 Å; Ga has 10 neighbours at 2.54–2.73 Å.

VASP's OSZICAR for Hf2Ga at 20 GPa, and the stress from its OUTCAR, to which the script adds a correction for the finite basis (the Pulay stress):
       N       E                     dE             d eps       ncg     rms          rms(c)
DAV:   1    -0.214161889023E+03   -0.21416E+03   -0.49194E+00  6580   0.132E+01    0.843E+01
DAV:   2    -0.214140762933E+03    0.21126E-01   -0.31022E-01 10256   0.380E+00    0.575E+01
DAV:   3    -0.214145159924E+03   -0.43970E-02   -0.82842E-02  8204   0.183E+00    0.625E+00
DAV:   4    -0.214141381208E+03    0.37787E-02   -0.12303E-02  9384   0.842E-01    0.152E+00
DAV:   5    -0.214140915047E+03    0.46616E-03   -0.12120E-03  8832   0.212E-01    0.131E+00
DAV:   6    -0.214140876547E+03    0.38500E-04   -0.75578E-04  9200   0.863E-02    0.364E-01
DAV:   7    -0.214140866665E+03    0.98814E-05   -0.41334E-05  7964   0.180E-02    0.140E-01
DAV:   8    -0.214140869707E+03   -0.30418E-05   -0.12307E-05  7240   0.869E-03    0.142E-02
DAV:   9    -0.214140869769E+03   -0.61500E-07   -0.38799E-07  5036   0.405E-03
   1 F= -.21414087E+03 E0= -.21413113E+03  d E =-.194719E-01
  in kB     193.33338   193.33338   197.55213    -0.00000    -0.00000    -0.00000
  external pressure =      194.74 kB  Pullay stress =        0.00 kB

HfMo2 at 20 GPa, as DFT relaxed it:
I4/mmm; a 3.122, b 3.122, c 9.682, α 90.0, β 90.0, γ 90.0
Hf 2a 0.000 0.000 0.000
Mo 4e 0.000 0.000 0.677
Hf has 14 neighbours at 2.80–3.13 Å; Mo has 13 neighbours at 2.62–3.13 Å.

VASP's OSZICAR for HfMo2 at 20 GPa, and the stress from its OUTCAR, to which the script adds a correction for the finite basis (the Pulay stress):
       N       E                     dE             d eps       ncg     rms          rms(c)
DAV:   1    -0.100956501766E+03   -0.10096E+03   -0.14300E+00 17838   0.898E+00    0.431E+01
DAV:   2    -0.100930819786E+03    0.25682E-01   -0.16069E-01 23774   0.289E+00    0.301E+01
DAV:   3    -0.101029876051E+03   -0.99056E-01   -0.43883E-01 24310   0.550E+00    0.277E+00
DAV:   4    -0.100918522542E+03    0.11135E+00   -0.24550E-01 26118   0.383E+00    0.337E+00
DAV:   5    -0.100923696213E+03   -0.51737E-02   -0.11439E-02 22268   0.792E-01    0.159E+00
DAV:   6    -0.100923720970E+03   -0.24756E-04   -0.40143E-04 24958   0.167E-01    0.383E-01
DAV:   7    -0.100923714436E+03    0.65341E-05   -0.27609E-05 24064   0.544E-02    0.545E-01
DAV:   8    -0.100923714940E+03   -0.50469E-06   -0.17463E-05 25574   0.356E-02    0.160E-01
DAV:   9    -0.100923717493E+03   -0.25526E-05   -0.67670E-07 14608   0.751E-03    0.211E-02
DAV:  10    -0.100923718189E+03   -0.69561E-06   -0.22401E-07 12480   0.548E-03
   1 F= -.10092372E+03 E0= -.10091949E+03  d E =-.846526E-02
  in kB     195.55260   195.55260   195.42526     0.00000    -0.00000    -0.00000
  external pressure =      195.51 kB  Pullay stress =        0.00 kB

Hf at 20 GPa, as DFT relaxed it:
P63/mmc; a 3.035, b 3.035, c 4.818, α 90.0, β 90.0, γ 120.0
Hf 2d 0.333 0.667 0.750
Hf has 12 neighbours at 2.98–3.04 Å.

VASP's OSZICAR for Hf at 20 GPa, and the stress from its OUTCAR, to which the script adds a correction for the finite basis (the Pulay stress):
       N       E                     dE             d eps       ncg     rms          rms(c)
DAV:   1    -0.947050544551E+02   -0.94705E+02   -0.18898E+00  5672   0.655E+00    0.665E+01
DAV:   2    -0.946914099306E+02    0.13645E-01   -0.18296E-02  6528   0.708E-01    0.441E+01
DAV:   3    -0.946888529689E+02    0.25570E-02   -0.31865E-02  5712   0.851E-01    0.459E+00
DAV:   4    -0.946872614110E+02    0.15916E-02   -0.29724E-03  6248   0.262E-01    0.166E+00
DAV:   5    -0.946872988191E+02   -0.37408E-04   -0.34186E-05  6136   0.290E-02    0.469E-01
DAV:   6    -0.946873083117E+02   -0.94926E-05   -0.90384E-07  5704   0.566E-03    0.943E-02
DAV:   7    -0.946873064384E+02    0.18733E-05   -0.34307E-08  3432   0.967E-04    0.127E-02
DAV:   8    -0.946873065979E+02   -0.15952E-06   -0.16225E-08  3296   0.792E-04
   1 F= -.94687307E+02 E0= -.94683306E+02  d E =-.800154E-02
  in kB     197.18436   197.18436   195.37590     0.00000     0.00000     0.00000
  external pressure =      196.58 kB  Pullay stress =        0.00 kB
